# Phonons of PdSCl in DFT: Pd2SCl6

Calculated with VASP (r²SCAN+rVV10) and phonopy.

## The displacements

| Run | Atom | Displacement (Å) | Energy above the undisplaced cell (meV) | Restoring force over displacement (eV/Å²) | Electronic steps |
| --- | --- | --- | --- | --- | --- |
| 1 | Pd 1 | 0.0160 0.0042 0.0112 | 3.20 | 16.429 | 11 |
| 2 | Pd 1 | 0.0030 −0.0166 −0.0108 | 3.01 | 15.094 | 11 |
| 3 | Pd 1 | 0.0157 0.0074 −0.0099 | 2.45 | 12.116 | 11 |
| 4 | S 17 | 0.0160 0.0042 0.0112 | 2.35 | 11.257 | 11 |
| 5 | S 17 | 0.0030 −0.0166 −0.0108 | 2.36 | 12.456 | 11 |
| 6 | S 17 | 0.0157 0.0074 −0.0099 | 2.61 | 12.069 | 11 |
| 7 | Cl 33 | 0.0160 0.0042 0.0112 | 1.54 | 7.123 | 11 |
| 8 | Cl 33 | 0.0030 −0.0166 −0.0108 | 1.40 | 6.896 | 10 |
| 9 | Cl 33 | 0.0157 0.0074 −0.0099 | 1.17 | 5.413 | 10 |
| 10 | Pd 1 | −0.0160 −0.0042 −0.0112 | 3.36 | 16.378 | 11 |
| 11 | Pd 1 | −0.0030 0.0166 0.0108 | 3.05 | 15.243 | 11 |
| 12 | Pd 1 | −0.0157 −0.0074 0.0099 | 2.41 | 12.122 | 11 |
| 13 | S 17 | −0.0160 −0.0042 −0.0112 | 2.31 | 12.052 | 11 |
| 14 | S 17 | −0.0030 0.0166 0.0108 | 2.58 | 12.206 | 11 |
| 15 | S 17 | −0.0157 −0.0074 0.0099 | 2.14 | 11.694 | 11 |
| 16 | Cl 33 | −0.0160 −0.0042 −0.0112 | 1.43 | 7.734 | 10 |
| 17 | Cl 33 | −0.0030 0.0166 0.0108 | 1.28 | 6.583 | 9 |
| 18 | Cl 33 | −0.0157 −0.0074 0.0099 | 0.97 | 5.314 | 9 |

## The run that the report quotes

```
DAV:   5    -0.580596566790E+03   -0.11818E-03   -0.40864E-03  7232   0.417E-01    0.126E-01
DAV:   6    -0.580596561053E+03    0.57369E-05   -0.49117E-04  7616   0.140E-01    0.815E-02
DAV:   7    -0.580596575872E+03   -0.14819E-04   -0.14310E-04  7536   0.435E-02    0.320E-02
DAV:   8    -0.580596590109E+03   -0.14237E-04   -0.21076E-05  6976   0.263E-02    0.140E-02
DAV:   9    -0.580596586185E+03    0.39241E-05   -0.19927E-06  2864   0.189E-02    0.603E-03
DAV:  10    -0.580596584579E+03    0.16063E-05   -0.18333E-06  2832   0.111E-02    0.235E-03
DAV:  11    -0.580596585547E+03   -0.96843E-06   -0.16460E-06  2784   0.845E-03
   1 F= -.58059659E+03 E0= -.58059659E+03  d E =-.236837E-13
```

```
  FREE ENERGIE OF THE ION-ELECTRON SYSTEM (eV)
  ---------------------------------------------------
  free  energy   TOTEN  =      -580.59658555 eV

  energy  without entropy=     -580.59658555  energy(sigma->0) =     -580.59658555
 POSITION                                       TOTAL-FORCE (eV/Angst)
 -----------------------------------------------------------------------------------
     11.73385     -1.20658      0.60262        -0.005328     -0.011477      0.006278
      6.74572     -3.47025     -5.20113        -0.005229     -0.011773      0.006082
     10.10581     -3.53497     -5.13605        -0.004670     -0.012018      0.006766
     13.46591     -3.59968     -5.07097        -0.004974     -0.011768      0.006229
     15.20739      5.30862      0.83605        -0.007640     -0.009465      0.009562
     10.21926      3.04494     -4.96770         0.023671      0.002104      0.026300
      5.01366     -1.07715      0.47246         0.106488      0.032880      0.089745
      8.37375     -1.14186      0.53754        -0.003695     -0.012896      0.004273
     13.51888     -1.63951     -5.82066         0.005152      0.011267     -0.006706
      8.31328     -5.76161     -0.38049         0.002466      0.011861     -0.006586
      3.32515     -8.02528     -6.18424         0.004821      0.009032     -0.004249
      5.06663      0.88302     -0.27722         0.005649      0.023550     -0.008876
      8.42672      0.81830     -0.21214         0.004462      0.011827     -0.004860
     11.78682      0.75359     -0.14707         0.004748      0.011868     -0.005805
      6.79869     -1.51009     -5.95081         0.005534      0.012044     -0.005837
     10.15878     -1.57480     -5.88574         0.004226      0.013331     -0.007939
      3.31143     -6.16927     -3.53234        -0.005218      0.002389      0.001564
      6.67152     -6.23398     -3.46726        -0.007015      0.002308      0.001416
      8.41300      2.67432      2.43976        -0.007634      0.002770      0.001348
     11.77309      2.60960      2.50484        -0.007551      0.002105      0.002144
      6.78497      0.34593     -3.29891        -0.006059      0.002395      0.002440
     10.14506      0.28121     -3.23383        -0.006650      0.002909      0.000879
     13.50516      0.21650     -3.16875        -0.006490      0.002459      0.004175
     16.86525      0.15179     -3.10367        -0.007205      0.002859      0.001825
      5.02738     -2.93316     -2.17944         0.028293     -0.010119     -0.010545
      8.38748     -2.99788     -2.11437         0.009975     -0.004221     -0.003788
     11.74757     -3.06259     -2.04929         0.005686     -0.002472     -0.002164
      6.75944     -5.32627     -7.85304         0.006904     -0.002704     -0.001124
     10.11954     -5.39098     -7.78796         0.005080     -0.001915     -0.001050
     11.86102      3.51732     -1.88094         0.006051     -0.003075     -0.002507
     15.22111      3.45261     -1.81586         0.005079     -0.001445     -0.000217
      1.66729     -2.86845     -2.24452         0.073655      0.037507      0.063735
      3.35609     -1.92958     -0.80773        -0.267806     -0.100854     -0.158714
      6.70019     -1.99851     -0.75389         0.006629      0.010518      0.021273
     10.06028     -2.06322     -0.68881         0.003757     -0.001563      0.005429
      5.07215     -4.32690     -6.49256         0.002546     -0.001349      0.002951
      8.43225     -4.39161     -6.42748         0.003882     -0.001394      0.005207
     11.79234     -4.45632     -6.36241         0.002265     -0.001768      0.003299
     13.53382      4.45198     -0.45539         0.004706     -0.001993      0.004366
      8.54569      2.18830     -6.25914         0.036918     -0.012672     -0.013426
      4.99871     -7.16864     -4.89281        -0.004469      0.002631     -0.004505
      6.74019      1.73966      1.01421         0.000721      0.000860     -0.002304
     10.10029      1.67495      1.07929        -0.001952     -0.000466     -0.004829
     13.46038      1.61024      1.14437        -0.002296      0.001531     -0.003600
      8.47225     -0.65344     -4.65938        -0.003126      0.001319     -0.005943
     11.83235     -0.71815     -4.59430        -0.001945      0.000810     -0.001649
     15.19244     -0.78287     -4.52922        -0.000672      0.002158     -0.005053
      9.98684     -4.90496      0.91094        -0.001740      0.000111     -0.005009
 -----------------------------------------------------------------------------------
    total drift:                               -0.000576     -0.000253     -0.001589
```

## Frequencies at the wave vectors that the supercell holds, in THz

(0.125, 0.375, −0.250): 1.28 1.54 1.72 2.06 2.30 2.79 3.13 4.13 5.44 7.52 7.55 8.15 8.31 9.63 10.31 10.84 10.92 13.03

(0.375, 0.125, 0.250): 1.61 2.77 3.07 3.44 3.77 3.94 4.62 4.69 5.07 7.77 7.99 8.08 8.17 9.30 9.81 10.34 10.93 13.16

(−0.250, 0.250, 0.500): 1.73 2.09 2.34 2.66 3.18 3.56 3.91 4.07 4.94 7.80 7.95 8.14 8.24 9.69 9.73 10.55 10.90 13.11

(0.500, 0.500, 0.000): 2.90 3.01 3.03 3.13 4.19 4.65 4.68 4.71 4.90 7.37 7.75 8.26 8.34 9.16 9.78 10.26 11.00 13.20

Further known sources of error: the phonons' missing dipole–dipole term.
